# Excerpts of the magnetic runs: K2AgPb3AuO6

The nominal charges in K2AgPb3AuO6 are K +1, Ag +1, Pb +2, Au +3 and O -2.

Starting structure, polymorph F2 (state F2-1), as r²SCAN+rVV10 relaxed it
atoms  volume (Å³ an atom)
26     18.807

Our DFT code, linear response in r²SCAN+U, polymorph F2, in a first state, with U in = Au 4.0 eV, cell repeated 2×1×1
Crystal: 52 atoms, lattice volume = 977.974 Å³
Au (atom 18 and its equivalents): n₀ = 9.5778, χ₀ = -0.0818 eV⁻¹, χ = -0.0610 eV⁻¹, U = 4.165 eV
Au (atom 19 and its equivalents): n₀ = 9.5779, χ₀ = -0.0817 eV⁻¹, χ = -0.0610 eV⁻¹, U = 4.163 eV

U by element, polymorph F2. The U used comes from the state before the last search, as the mean over that element's sites, and the last column is how far it moves when recalculated in that search's lowest state
element  U used (eV)  from             change (eV)
Au       4.16         linear response  no usable value

Occupation-matrix control in r²SCAN+U, polymorph F2, Au with 8 electrons: 12 of 12 starts converged, and the lowest 12 end within 1 meV an ion of each other
above lowest (eV an ion)  gap (eV)  moments (μB)
0.0000                    2.20      Au -0.00,-0.00

Our DFT code, U-ramping in r²SCAN+U, polymorph F2 (some columns)
ramp step   1: up U = 0.0000 eV  F+E_penalty+E_count = -126048.93817767 eV  (n_scf = 19, accepted)
ramp step   2: up U = 0.2500 eV  F+E_penalty+E_count = -126048.83524271 eV  (n_scf = 9, accepted)
ramp step   3: up U = 0.5000 eV  F+E_penalty+E_count = -126048.73330174 eV  (n_scf = 9, accepted)
ramp step   4: up U = 1.0000 eV  F+E_penalty+E_count = -126048.53237892 eV  (n_scf = 10, accepted)
ramp step   5: up U = 1.5000 eV  F+E_penalty+E_count = -126048.33537061 eV  (n_scf = 10, accepted)
ramp step   6: up U = 2.2500 eV  F+E_penalty+E_count = -126048.04713738 eV  (n_scf = 10, accepted)
ramp step   7: up U = 3.0000 eV  F+E_penalty+E_count = -126047.76758473 eV  (n_scf = 10, accepted)
ramp step   8: up U = 3.7500 eV  F+E_penalty+E_count = -126047.49667613 eV  (n_scf = 10, accepted)
ramp step   9: up U = 4.1600 eV  F+E_penalty+E_count = -126047.35222600 eV  (n_scf = 10, accepted)

The routes to the ground state at that U, polymorph F2. Each is named for its start, which the run is free to leave. The fillings tried have the nominal charge's count of electrons, or one within an electron of it. Where none of them beat the state that the search began with, an element's lowest filling is that state's
route                          E (eV)         gap (eV)  moments (μB)
lowest of all                  -126047.35223  2.197     Au -0.00,-0.00
each element's lowest filling  -126047.35222  2.197     Au +0.00,+0.00
Our code's search              -126047.35223  2.197     Au +0.00,+0.00
U-ramping                      -126047.35223  2.197     Au +0.00,+0.00
